# Phonons of KTlSb2O7 in DFT: K4TlSb6AuO18

Calculated with VASP (r²SCAN+rVV10) and phonopy.

## The displacements

| Run | Atom | Displacement (Å) | Energy above the undisplaced cell (meV) | Restoring force over displacement (eV/Å²) | Electronic steps |
| --- | --- | --- | --- | --- | --- |
| 1 | O 1 | −0.0142 0.0000 −0.0141 | 3.33 | 15.945 | 12 |
| 2 | O 1 | 0.0142 0.0000 −0.0141 | 1.99 | 9.168 | 16 |
| 3 | O 1 | −0.0000 −0.0200 −0.0000 | 3.58 | 16.930 | 11 |
| 4 | O 33 | −0.0098 −0.0144 −0.0098 | 2.53 | 11.494 | 12 |
| 5 | O 41 | −0.0142 0.0000 −0.0141 | 3.32 | 15.603 | 12 |
| 6 | O 41 | −0.0000 −0.0200 −0.0000 | 2.20 | 10.472 | 11 |
| 7 | K 57 | −0.0098 −0.0144 −0.0098 | 1.23 | 5.318 | 15 |
| 8 | K 57 | 0.0142 0.0000 −0.0141 | 1.10 | 5.535 | 12 |
| 9 | Sb 65 | −0.0098 −0.0144 −0.0098 | 6.83 | 33.367 | 13 |
| 10 | Sb 65 | 0.0142 0.0000 −0.0141 | 7.37 | 37.035 | 11 |
| 11 | Sb 73 | −0.0142 0.0000 −0.0141 | 7.20 | 35.063 | 15 |
| 12 | Sb 73 | −0.0000 −0.0200 −0.0000 | 6.66 | 32.567 | 21 |
| 13 | Tl 81 | −0.0142 0.0000 −0.0141 | 3.92 | 18.743 | 12 |
| 14 | Tl 81 | −0.0000 −0.0200 −0.0000 | 2.02 | 9.287 | 12 |
| 15 | O 1 | 0.0142 0.0000 0.0141 | 3.36 | 15.936 | 12 |
| 16 | O 1 | −0.0142 0.0000 0.0141 | 1.96 | 8.993 | 11 |
| 17 | O 1 | 0.0000 0.0200 0.0000 | 3.53 | 16.960 | 16 |
| 18 | O 33 | 0.0098 0.0144 0.0098 | 2.35 | 11.192 | 12 |
| 19 | O 41 | 0.0142 0.0000 0.0141 | 3.26 | 15.631 | 12 |
| 20 | O 41 | 0.0000 0.0200 0.0000 | 2.30 | 10.430 | 14 |
| 21 | K 57 | 0.0098 0.0144 0.0098 | 1.23 | 5.284 | 13 |
| 22 | K 57 | −0.0142 0.0000 0.0141 | 1.11 | 5.525 | 12 |
| 23 | Sb 65 | 0.0098 0.0144 0.0098 | 6.83 | 33.352 | 12 |
| 24 | Sb 65 | −0.0142 0.0000 0.0141 | 7.38 | 37.020 | 12 |
| 25 | Sb 73 | 0.0142 0.0000 0.0141 | 7.20 | 35.059 | 16 |
| 26 | Sb 73 | 0.0000 0.0200 0.0000 | 6.67 | 32.447 | 14 |
| 27 | Tl 81 | 0.0142 0.0000 0.0141 | 3.91 | 18.740 | 12 |
| 28 | Tl 81 | 0.0000 0.0200 0.0000 | 2.02 | 9.284 | 12 |

## The run that the report quotes

```
DAV:  15    -0.135274270140E+04    0.48007E-04   -0.13956E-05  5024   0.199E-02    0.271E-01
DAV:  16    -0.135274247511E+04    0.22629E-03   -0.39860E-04  8704   0.955E-02    0.146E-01
DAV:  17    -0.135274248475E+04   -0.96354E-05   -0.50910E-05  8288   0.448E-02    0.141E-01
DAV:  18    -0.135274243480E+04    0.49946E-04   -0.66456E-05  7272   0.463E-02    0.938E-02
DAV:  19    -0.135274241922E+04    0.15584E-04   -0.58745E-05  8032   0.361E-02    0.574E-02
DAV:  20    -0.135274242375E+04   -0.45321E-05   -0.34861E-06  4112   0.234E-02    0.628E-02
DAV:  21    -0.135274242339E+04    0.36198E-06   -0.19306E-06  3936   0.187E-02
   1 F= -.13527424E+04 E0= -.13527424E+04  d E =-.569942E-11
```

```
  FREE ENERGIE OF THE ION-ELECTRON SYSTEM (eV)
  ---------------------------------------------------
  free  energy   TOTEN  =     -1352.74242339 eV

  energy  without entropy=    -1352.74242339  energy(sigma->0) =    -1352.74242339
 POSITION                                       TOTAL-FORCE (eV/Angst)
 -----------------------------------------------------------------------------------
      1.46669     -9.43635     -6.82801        -0.001787      0.007190      0.001864
     -5.84915     -9.43635     -6.82801         0.001161      0.008426      0.004728
     -2.19123     -4.08241     -3.18067        -0.064652     -0.096259     -0.021528
     -2.19123     -4.08241    -10.47535        -0.003119     -0.001191     -0.002528
     -2.19124     -6.62549    -11.40869        -0.000122     -0.005658     -0.003886
     -2.19124     -6.62549     -4.11401         0.070501     -0.107165     -0.026320
     -5.84916     -1.27154     -7.76135        -0.001449      0.002752      0.000704
      1.46669     -1.27154     -7.76135        -0.004408      0.003872      0.003364
     -1.46670     -6.62549     -6.82800        -0.000042     -0.015108      0.017581
      5.84915     -6.62549     -6.82800        -0.003128     -0.004719     -0.001052
      2.19123     -1.27154    -10.47534         0.001652      0.018212     -0.004067
      2.19123     -1.27154     -3.18066         0.003683      0.001526     -0.001403
      2.19123     -9.43635    -11.40870         0.001929      0.022636     -0.005131
      2.19123     -9.43635     -4.11402        -0.000372      0.005877     -0.002459
     -1.46669     -4.08241     -7.76136         0.006710     -0.000357     -0.002305
      5.84916     -4.08241     -7.76136         0.003601     -0.010763      0.016100
      2.19123     -6.62549    -11.40869        -0.070501     -0.107165     -0.026320
      2.19123     -6.62549     -4.11401         0.000122     -0.005658     -0.003886
     -1.46670     -1.27154     -7.76135         0.001449      0.002752      0.000704
      5.84915     -1.27154     -7.76135         0.004408      0.003872      0.003364
      5.84916     -9.43635     -6.82801         0.001787      0.007190      0.001864
     -1.46669     -9.43635     -6.82801        -0.001161      0.008426      0.004728
      2.19123     -4.08241     -3.18067         0.003119     -0.001191     -0.002528
      2.19123     -4.08241    -10.47535         0.064652     -0.096259     -0.021528
     -2.19123     -9.43635     -4.11402        -0.001929      0.022636     -0.005131
     -2.19123     -9.43635    -11.40870         0.000372      0.005877     -0.002459
      1.46670     -4.08241     -7.76136        -0.003601     -0.010763      0.016100
     -5.84915     -4.08241     -7.76136        -0.006710     -0.000357     -0.002305
      1.46669     -6.62549     -6.82800         0.003128     -0.004719     -0.001052
     -5.84916     -6.62549     -6.82800         0.000042     -0.015108      0.017581
     -2.19124     -1.27154     -3.18066        -0.001652      0.018212     -0.004067
     -2.19124     -1.27154    -10.47534        -0.003683      0.001526     -0.001403
     -0.00000     -8.03092    -12.00761         0.016370      0.006950      0.008626
     -0.00000     -8.03092     -4.71293        -0.016370      0.006950      0.008626
     -3.65792     -2.67697     -8.36027         0.000000      0.002018      0.002766
      3.65792     -2.67697     -8.36027         0.000000      0.008959      0.022031
      3.65792     -8.03092     -6.22909         0.000000      0.002018     -0.007504
     -3.65792     -8.03092     -6.22909         0.000000      0.009125      0.012377
     -0.00000     -2.67697     -2.58175         0.016468      0.006966     -0.001521
     -0.00000     -2.67697     -9.87643        -0.016468      0.006966     -0.001521
     -0.00000     -9.90031     -9.08749         0.000756      0.002559      0.003508
     -0.00000     -9.90031     -1.79281        -0.000756      0.002559      0.003508
     -3.65792     -4.54636     -5.44015        -0.000000     -0.084558      0.079831
      3.65792     -4.54636     -5.44015        -0.000000     -0.002709     -0.001206
      3.65792     -6.16154     -9.14921        -0.000000     -0.080097      0.076299
     -3.65792     -6.16154     -9.14921         0.000000      0.000839     -0.008098
     -0.00000     -0.80759     -5.50187         0.000731      0.006161     -0.003212
     -0.00000     -0.80759    -12.79655        -0.000731      0.006161     -0.003212
     -0.00000     -6.16154     -9.08748         0.000896     -0.006740      0.003181
     -0.00000     -6.16154     -1.79280        -0.000896     -0.006740      0.003181
     -3.65792     -0.80759     -5.44014         0.000000      0.010130      0.001652
      3.65792     -0.80759     -5.44014         0.000000      0.003799      0.003750
      3.65792     -9.90031     -9.14922         0.000000      0.006702     -0.005096
     -3.65792     -9.90031     -9.14922        -0.000000     -0.000085     -0.002709
     -0.00000     -4.54636     -5.50188         0.000893     -0.010896     -0.003326
     -0.00000     -4.54636    -12.79656        -0.000893     -0.010896     -0.003326
      1.82896     -8.03092     -9.11835        -0.009426     -0.010504      0.010663
      1.82896     -8.03092     -1.82367         0.000906      0.000370     -0.000686
     -1.82896     -2.67697     -5.47101        -0.009124     -0.010187      0.010365
      5.48689     -2.67697     -5.47101         0.000884      0.000380     -0.000463
     -1.82896     -8.03092     -1.82367         0.009426     -0.010504      0.010663
     -1.82896     -8.03092     -9.11835        -0.000906      0.000370     -0.000686
      1.82896     -2.67697     -5.47101        -0.000884      0.000380     -0.000463
     -5.48689     -2.67697     -5.47101         0.009124     -0.010187      0.010365
     -5.48689     -8.03092     -5.47101        -0.030312     -0.050420     -0.047315
      1.82896     -8.03092     -5.47101         0.008208     -0.002635      0.001177
     -1.82896     -2.67697     -9.11835         0.006183     -0.000923      0.001346
     -1.82896     -2.67697     -1.82367        -0.029319     -0.050242     -0.045014
     -1.82896     -8.03092     -5.47101         0.030312     -0.050420     -0.047315
      5.48688     -8.03092     -5.47101        -0.008208     -0.002635      0.001177
      1.82896     -2.67697     -9.11835         0.029319     -0.050242     -0.045014
      1.82896     -2.67697     -1.82367        -0.006183     -0.000923      0.001346
     -3.65792     -5.37395     -3.64734         0.000000      0.651339     -0.038969
      3.65792     -5.35395     -3.64734         0.000000      0.002566      0.012061
      0.00000      0.00000     -7.29468         0.001040     -0.011499     -0.003294
      0.00000      0.00000     -0.00000        -0.001040     -0.011499     -0.003294
     -0.00000     -5.35395     -7.29468         0.003885      0.021534     -0.004659
     -0.00000     -5.35395     -0.00000        -0.003885      0.021534     -0.004659
     -3.65792      0.00000     -3.64734        -0.000000     -0.036501      0.006675
      3.65792      0.00000     -3.64734        -0.000000     -0.008033      0.001380
      3.65792     -5.35395     -7.29468         0.000000      0.020048      0.008275
     -3.65792     -5.35395     -7.29468         0.000000      0.020082      0.008172
      0.00000      0.00000     -3.64734         0.000078     -0.010688      0.002072
      0.00000      0.00000    -10.94202        -0.000078     -0.010688      0.002072
     -0.00000     -5.35395    -10.94202         0.000070      0.036984      0.010079
     -0.00000     -5.35395     -3.64734        -0.000070      0.036984      0.010079
     -3.65792      0.00000     -7.29468        -0.000000     -0.009357     -0.001069
      3.65792      0.00000     -7.29468        -0.000000     -0.009168     -0.000993
 -----------------------------------------------------------------------------------
    total drift:                               -0.000051      0.001174     -0.002612
```

## Frequencies at the wave vectors that the supercell holds, in THz

(0.000, 0.000, 0.500): 1.42 1.76 1.95 2.18 2.32 2.52 2.85 3.55 3.68 4.63 4.64 4.64 4.88 5.21 5.24 5.26 5.28 5.46 5.57 6.02 6.12 6.27 6.63 6.91 7.10 7.55 7.61 7.74 7.86 8.15 8.33 8.45 8.71 9.32 9.49 9.81 10.00 10.70 11.62 11.82 11.85 12.17 12.17 12.19 12.19 12.48 12.88 13.65 13.77 13.86 14.24 15.04 18.48 18.59 19.05 19.16 19.36 19.79 20.02 21.23 21.46 22.35 23.20 23.65 23.73 24.54

(0.500, 0.500, 0.000): 1.53 1.77 2.13 2.27 2.63 3.04 3.25 3.41 3.58 3.84 4.46 4.53 4.91 4.98 5.03 5.06 5.11 5.59 5.68 5.74 5.98 6.19 6.51 6.80 6.97 7.11 7.58 7.81 8.02 8.21 8.31 8.49 8.87 9.31 9.59 9.91 10.06 10.53 11.15 11.42 11.66 12.05 12.21 12.46 12.58 12.64 13.54 13.63 13.92 14.00 14.33 14.41 18.14 18.90 18.99 19.03 19.40 20.31 20.54 21.01 21.12 21.63 23.14 23.71 24.35 24.38

Further known sources of error: the phonons' missing dipole–dipole term.
